# Excerpts of the DFT runs: Lu2Cr3I12F3

Calculated with VASP (r²SCAN+rVV10).

The nominal charges in Lu2Cr3I12F3 are Lu +3, Cr +3, I -1 and F -1.

VASP, the last line of OSZICAR for every state that had DFT:
polymorph S1, state S1, 40 atoms: 1 F= -.90936968E+03 E0= -.90936968E+03  d E =-.999568E-15  mag=    18.0000
    E0 / atoms = -909.36968 / 40 = -22.73424 eV
polymorph S2, state S2, 40 atoms: 1 F= -.90926519E+03 E0= -.90926519E+03  d E =-.167626E-22  mag=    18.0000
    E0 / atoms = -909.26519 / 40 = -22.73163 eV
polymorph S3, state S3, 40 atoms: 1 F= -.90917830E+03 E0= -.90917830E+03  d E =-.424123E-25  mag=    18.0000
    E0 / atoms = -909.17830 / 40 = -22.72946 eV
polymorph S8, state S8, 40 atoms: 1 F= -.90915223E+03 E0= -.90915223E+03  d E =-.509873E-17  mag=    18.0000
    E0 / atoms = -909.15223 / 40 = -22.72881 eV
polymorph S4, state S4, 40 atoms: 1 F= -.90914220E+03 E0= -.90914220E+03  d E =-.242582E-33  mag=    18.0000
    E0 / atoms = -909.14220 / 40 = -22.72856 eV
polymorph S6, state S6, 40 atoms: 1 F= -.90913420E+03 E0= -.90913420E+03  d E =-.678006E-18  mag=    18.0000
    E0 / atoms = -909.13420 / 40 = -22.72836 eV
polymorph S5, state S5, 40 atoms: 1 F= -.90913176E+03 E0= -.90913176E+03  d E =-.425900E-20  mag=    18.0000
    E0 / atoms = -909.13176 / 40 = -22.72829 eV
polymorph S15, state S15, 40 atoms: 1 F= -.90912530E+03 E0= -.90912530E+03  d E =-.948703E-29  mag=    18.0000
    E0 / atoms = -909.12530 / 40 = -22.72813 eV
polymorph S13, state S13, 40 atoms: 1 F= -.90912373E+03 E0= -.90912373E+03  d E =-.385859E-52  mag=    18.0000
    E0 / atoms = -909.12373 / 40 = -22.72809 eV
polymorph S7, state S7, 40 atoms: 1 F= -.90911945E+03 E0= -.90911945E+03  d E =-.698612E-22  mag=    18.0000
    E0 / atoms = -909.11945 / 40 = -22.72799 eV
polymorph S699, state S699, 40 atoms: 1 F= -.90845230E+03 E0= -.90845230E+03  d E =-.381990E-51  mag=    18.0000
    E0 / atoms = -908.45230 / 40 = -22.71131 eV
polymorph S1450, state S1450, 40 atoms: 1 F= -.90793407E+03 E0= -.90793407E+03  d E =-.883738E-40  mag=    18.0000
    E0 / atoms = -907.93407 / 40 = -22.69835 eV
The same for the competing phases that are in no reaction up to 1200 K:
CrI2 (a lone molecule), 3 atoms: 1 F= -.64281915E+02 E0= -.64281915E+02  d E =-.192678E-13  mag=     4.0000
    E0 / atoms = -64.28191 / 3 = -21.42731 eV
Cr2I4 (a lone molecule), 6 atoms: 1 F= -.13064199E+03 E0= -.13064199E+03  d E =-.138443E-19  mag=     8.0000
    E0 / atoms = -130.64199 / 6 = -21.77366 eV
LuI3 (a lone molecule), 4 atoms: 1 F= -.11363700E+03 E0= -.11363700E+03  d E =-.562728E-18
    E0 / atoms = -113.63700 / 4 = -28.40925 eV

VASP's OSZICAR for state S1:
       N       E                     dE             d eps       ncg     rms          rms(c)
DAV:   1     0.909620768334E+04    0.90962E+04   -0.11967E+05  9700   0.332E+03
DAV:   2     0.310067411759E+04   -0.59955E+04   -0.52744E+04  7992   0.152E+03
DAV:   3     0.973945834671E+02   -0.30033E+04   -0.28636E+04  9664   0.741E+02
DAV:   4    -0.780165438463E+03   -0.87756E+03   -0.82146E+03 11298   0.424E+02
DAV:   5    -0.978278597750E+03   -0.19811E+03   -0.19044E+03 11440   0.259E+02
DAV:   6    -0.100900574253E+04   -0.30727E+02   -0.29620E+02 11592   0.777E+01    0.517E+01
DAV:   7    -0.902896448709E+03    0.10611E+03   -0.18028E+02 10616   0.901E+01    0.297E+01
DAV:   8    -0.906916362797E+03   -0.40199E+01   -0.48726E+01 11416   0.359E+01    0.218E+01
DAV:   9    -0.908262917382E+03   -0.13466E+01   -0.16547E+01 10976   0.377E+01    0.137E+01
DAV:  10    -0.908845397074E+03   -0.58248E+00   -0.91083E+00 11584   0.207E+01    0.743E+00
DAV:  11    -0.909259477664E+03   -0.41408E+00   -0.48088E+00 10216   0.152E+01    0.527E+00
DAV:  12    -0.909240815807E+03    0.18662E-01   -0.20864E+00 10528   0.155E+01    0.217E+00
DAV:  13    -0.909358386812E+03   -0.11757E+00   -0.12549E+00 10384   0.706E+00    0.166E+00
DAV:  14    -0.909371419814E+03   -0.13033E-01   -0.29503E-01 11360   0.239E+00    0.160E+00
DAV:  15    -0.909383573237E+03   -0.12153E-01   -0.10424E-01 11040   0.145E+00    0.171E+00
DAV:  16    -0.909383194255E+03    0.37898E-03   -0.17013E-02  9896   0.143E+00    0.167E+00
DAV:  17    -0.909389658625E+03   -0.64644E-02   -0.10774E-01  8720   0.287E+00    0.153E+00
DAV:  18    -0.909387117508E+03    0.25411E-02   -0.70076E-02  9240   0.329E+00    0.113E+00
DAV:  19    -0.909383888128E+03    0.32294E-02   -0.52115E-02  9728   0.134E+00    0.107E+00
DAV:  20    -0.909387260181E+03   -0.33721E-02   -0.21115E-02 10160   0.616E-01    0.112E+00
DAV:  21    -0.909388416005E+03   -0.11558E-02   -0.28389E-03 10048   0.296E-01    0.115E+00
DAV:  22    -0.909386144065E+03    0.22719E-02   -0.15659E-03  8984   0.247E-01    0.106E+00
DAV:  23    -0.909379104404E+03    0.70397E-02   -0.31968E-03  9568   0.413E-01    0.766E-01
DAV:  24    -0.909369086746E+03    0.10018E-01   -0.26668E-02  8016   0.140E+00    0.378E-01
DAV:  25    -0.909370544632E+03   -0.14579E-02   -0.10823E-02  9064   0.616E-01    0.310E-01
DAV:  26    -0.909370965111E+03   -0.42048E-03   -0.43698E-03  9976   0.263E-01    0.258E-01
DAV:  27    -0.909371034140E+03   -0.69029E-04   -0.39019E-04  8896   0.974E-02    0.255E-01
DAV:  28    -0.909370936187E+03    0.97953E-04   -0.74894E-05  6072   0.112E-01    0.236E-01
DAV:  29    -0.909371256675E+03   -0.32049E-03   -0.10053E-03  9040   0.233E-01    0.240E-01
DAV:  30    -0.909370735996E+03    0.52068E-03   -0.55820E-04  8544   0.166E-01    0.203E-01
DAV:  31    -0.909370488974E+03    0.24702E-03   -0.12490E-04  6856   0.745E-02    0.177E-01
DAV:  32    -0.909370253848E+03    0.23513E-03   -0.10720E-04  5816   0.723E-02    0.148E-01
DAV:  33    -0.909369952103E+03    0.30175E-03   -0.25470E-04  6648   0.103E-01    0.104E-01
DAV:  34    -0.909369919415E+03    0.32688E-04   -0.26970E-04  8360   0.722E-02    0.840E-02
DAV:  35    -0.909369829356E+03    0.90059E-04   -0.21841E-05  4656   0.574E-02    0.721E-02
DAV:  36    -0.909369724346E+03    0.10501E-03   -0.24987E-05  4672   0.936E-02    0.543E-02
DAV:  37    -0.909369688727E+03    0.35619E-04   -0.60757E-05  5160   0.396E-02    0.397E-02
DAV:  38    -0.909369682174E+03    0.65527E-05   -0.17449E-05  4288   0.385E-02
   1 F= -.90936968E+03 E0= -.90936968E+03  d E =-.999568E-15  mag=    18.0000

VASP's OUTCAR for state S1, positions and forces, with the atoms in the order F F F F F F Cr Cr Cr Cr Cr Cr I I I I I I I I I I I I I I I I I I I I I I I I Lu Lu Lu Lu:
 POSITION                                       TOTAL-FORCE (eV/Angst)
 -----------------------------------------------------------------------------------
     -6.19939     -5.87864     -1.59933         0.002047     -0.000000      0.008169
     -7.63444      0.00000     -6.46637        -0.002047      0.000000     -0.008169
     -8.10065     -8.23416     -0.75695         0.010412     -0.010075      0.011910
     -8.10065     -3.52311     -0.75695         0.010412      0.010075      0.011910
     -5.73318      2.35553     -7.30875        -0.010412      0.010075     -0.011910
     -5.73318     -2.35553     -7.30875        -0.010412     -0.010075     -0.011910
    -11.09728      3.89521     -5.63502         0.001673     -0.000296     -0.006330
    -11.09728     -3.89521     -5.63502         0.001673      0.000296     -0.006330
      0.35563     -7.85211     -4.02795        -0.000000      0.001599     -0.000000
      0.35563     -3.90516     -4.02795         0.000000     -0.001599      0.000000
     -2.73656     -1.98342     -2.43068        -0.001673     -0.000296      0.006330
     -2.73656     -9.77385     -2.43068        -0.001673      0.000296      0.006330
     -5.24217     -5.87864     -6.37600        -0.003645     -0.000000      0.007226
     -2.33610     -7.92205     -4.36368        -0.006339     -0.002116     -0.005549
     -8.39150     -3.68209     -5.11089         0.001510     -0.000343      0.000793
     -2.33610     -3.83522     -4.36368        -0.006339      0.002116     -0.005549
     -8.39150     -8.07518     -5.11089         0.001510      0.000343      0.000793
     -8.59166      0.00000     -1.68970         0.003645      0.000000     -0.007226
     -5.44233     -2.19654     -2.95482        -0.001510      0.000343     -0.000793
    -11.49773      2.04341     -3.70202         0.006339      0.002116      0.005549
     -5.44233      2.19654     -2.95482        -0.001510     -0.000343     -0.000793
    -11.49773     -2.04341     -3.70202         0.006339     -0.002116      0.005549
    -11.27084     -5.87864     -3.76421         0.002098     -0.000000      0.000863
    -10.80258     -5.87864     -7.49075        -0.000670      0.000000     -0.000664
     -0.02190     -9.72706     -2.07937        -0.000558      0.000794      0.001589
     -0.02190     -2.03021     -2.07937        -0.000558     -0.000794      0.001589
    -14.33932      0.00000     -2.15775        -0.002441     -0.000000      0.000639
      0.50549     -5.87864     -5.90796         0.002441      0.000000     -0.000639
    -10.80629     -2.05007     -7.64099         0.000499     -0.000655     -0.003673
     -3.02755     -3.82857     -0.42472        -0.000499      0.000655      0.003673
    -10.80629      2.05007     -7.64099         0.000499      0.000655     -0.003673
     -3.02755     -7.92871     -0.42472        -0.000499     -0.000655      0.003673
     -3.03125     -0.00000     -0.57495         0.000670     -0.000000      0.000664
     -2.56299      0.00000     -4.30149        -0.002098      0.000000     -0.000863
    -13.81194      3.84843     -5.98633         0.000558     -0.000794     -0.001589
    -13.81194     -3.84843     -5.98633         0.000558      0.000794     -0.001589
     -6.01082     -7.78835     -0.63186        -0.009190     -0.006021     -0.001518
     -6.01082     -3.96892     -0.63186        -0.009190      0.006021     -0.001518
     -7.82301     -1.90972     -7.43384         0.009190     -0.006021      0.001518
     -7.82301      1.90972     -7.43384         0.009190      0.006021      0.001518
 -----------------------------------------------------------------------------------
    total drift:                               -0.000000      0.000000     -0.000000
